# Core-level photoemission: Zn4Cu5Si2, polymorph F1 (part 1 of 2)

Zn4Cu5Si2 is treated as an alloy, with no charges.

A core electron's binding energy is the cost of taking it out, and has two parts. The first is the depth of its level in the ground state, which follows the electrostatic potential at the atom. The second is the energy that the other electrons gain as they screen the hole. The second's change between crystals can outweigh the first's, so both are calculated. What the hole adds to the depth is E(hole) − E(ground) + the level in that supercell + the images' correction, or in a metal less the Fermi level in place of that correction. Softer PAW files move the zero of all levels, so a supercell's level differs from that in the crystal's own cell.

The depths come from the crystal's own cell, in r²SCAN at a cutoff of 500 eV, on the structure that r²SCAN+rVV10 relaxed. They are repeated in LAK, a meta-GGA of another design, for an error bar. A level includes exchange and correlation, and feels the potential over its own shell, so its shifts differ from shell to shell, and from those of the electrostatic potential at the core. The holes are made one at a time in supercells, in the same functional at 450 eV with the atoms held, and with softer PAW files for the atoms that only screen. They are made on sites that are picked to differ in depth and in neighbours, and each other site takes the screening of the one that is most like it in both.

Every energy with a hole holds a constant of that atom's PAW file, so the sums below aren't binding energies, and only their differences between crystals or sites have meaning. Each crystal's energies are counted from its own valence top, or from its Fermi level if it has no gap. A spectrometer counts from the Fermi level, whose place in a gap depends on the sample, so a measurement would shift all of one insulator's lines together, and their spacings are the safer test. Spin–orbit partners, multiplets and satellites aren't calculated.

Ordering of polymorph F1: F1-1, P2/m, 22 atoms, standing for orderings with 100% of the polymorph's weight at 300 K. Taken as metals: Zn4Cu5Si2, Zn8Cu5, Cu4Si.

For reference, Zn8Cu5, Cu4Si and Si are relaxed in the same way and put through the same calculation. They made up the lowest mixture of competing phases at 0 K in the learned potential of the structure search. DFT may favour another mixture, so a sample that split could hold other phases, with other spectra.

## Zn4Cu5Si2, polymorph F1, ordering F1-1

Within 0.02 Å its space group is P2/m, and its cell of 22 atoms has these vectors in Å, which fix x, y and z: a₁ = (0.0000, -5.5854, 0.0000); a₂ = (-5.8369, 0.0000, -0.0064); a₃ = (0.0129, 0.0000, -8.5463). Each atom's number in VASP's tables for this cell (a supercell has its own), its site and its fractional coordinates are:

```
  1 Si1   0.50000 0.75599 0.32739
  2 Si2   0.00000 0.22682 0.34450
  3 Si2   0.00000 0.77318 0.65550
  4 Si1   0.50000 0.24401 0.67261
  5 Cu1   0.74796 0.47970 0.19984
  6 Cu2   0.25379 0.50000 0.50000
  7 Cu1   0.25204 0.52030 0.80016
  8 Cu3   0.25230 0.98710 0.83964
  9 Cu3   0.74770 0.01290 0.16036
 10 Cu3   0.25230 0.01290 0.16036
 11 Cu1   0.25204 0.47970 0.19984
 12 Cu3   0.74770 0.98710 0.83964
 13 Cu1   0.74796 0.52030 0.80016
 14 Cu2   0.74621 0.50000 0.50000
 15 Zn1   0.50000 0.81974 0.62188
 16 Zn2   0.00000 0.20883 0.64641
 17 Zn1   0.50000 0.18027 0.37812
 18 Zn2   0.00000 0.79117 0.35358
 19 Zn3   0.50000 0.27683 0.99072
 20 Zn4   0.00000 0.72406 0.00806
 21 Zn3   0.50000 0.72317 0.00928
 22 Zn4   0.00000 0.27594 0.99194
```

| Site | Atoms in the cell | Neighbours (within 1.2 times either atom's nearest, as they are or scaled by covalent radii, with no atom but hydrogen between; a cation among anions lists only those) |
| --- | --- | --- |
| Si1 | 2 | 6 Cu at 2.39–2.51 Å; 5 Zn at 2.51–2.81 Å |
| Si2 | 2 | 6 Cu at 2.39–2.51 Å; 5 Zn at 2.54–3.03 Å |
| Cu1 | 4 | 2 Si at 2.39 Å; 6 Zn at 2.55–2.70 Å; 5 Cu at 2.57–3.13 Å |
| Cu2 | 2 | 4 Si at 2.51 Å; 4 Zn at 2.54 Å; 4 Cu at 2.57–2.84 Å |
| Cu3 | 4 | 2 Si at 2.45–2.49 Å; 6 Zn at 2.52–2.55 Å; 5 Cu at 2.74–3.13 Å |
| Zn1 | 2 | 4 Si at 2.51–2.82 Å; 6 Cu at 2.52–2.70 Å; 1 Zn at 2.96 Å |
| Zn2 | 2 | 6 Cu at 2.53–2.65 Å; 4 Si at 2.54–2.81 Å; 1 Zn at 2.98 Å |
| Zn3 | 2 | 8 Cu at 2.53–2.57 Å; 3 Zn at 2.61–2.79 Å; 1 Si at 2.73 Å |
| Zn4 | 2 | 8 Cu at 2.53–2.59 Å; 4 Zn at 2.62–2.98 Å; 1 Si at 3.03 Å |

The ground state in r²SCAN, on a 6×6×4 mesh, where the Fermi level is at 7.4012 eV. Its core levels, by atom, are:

```
       N       E                     dE             d eps       ncg     rms          rms(c)
DAV:  12    -0.215916263577E+03   -0.10800E-05   -0.38859E-06  9248   0.382E-02
   1 F= -.21591626E+03 E0= -.21590847E+03  d E =-.155832E-01

the core state eigenenergies are
   1-  1s  -1800.5264  2s   -135.3507  2p    -90.9916
   2-  1s  -1800.5038  2s   -135.3232  2p    -90.9646
   3-  1s  -1800.5038  2s   -135.3232  2p    -90.9646
   4-  1s  -1800.5264  2s   -135.3507  2p    -90.9916
   5-  1s  -8903.8990  2s  -1074.3643  2p   -930.0169  3s   -114.1219  3p    -70.7158
   6-  1s  -8903.9812  2s  -1074.4499  2p   -930.1011  3s   -114.2554  3p    -70.8531
   7-  1s  -8903.8990  2s  -1074.3643  2p   -930.0169  3s   -114.1219  3p    -70.7158
   8-  1s  -8903.8025  2s  -1074.2593  2p   -929.9119  3s   -114.0496  3p    -70.6471
   9-  1s  -8903.8025  2s  -1074.2593  2p   -929.9119  3s   -114.0496  3p    -70.6471
  10-  1s  -8903.8025  2s  -1074.2593  2p   -929.9119  3s   -114.0496  3p    -70.6471
  11-  1s  -8903.8990  2s  -1074.3643  2p   -930.0169  3s   -114.1219  3p    -70.7158
  12-  1s  -8903.8025  2s  -1074.2593  2p   -929.9119  3s   -114.0496  3p    -70.6471
  13-  1s  -8903.8990  2s  -1074.3643  2p   -930.0169  3s   -114.1219  3p    -70.7158
  14-  1s  -8903.9812  2s  -1074.4499  2p   -930.1011  3s   -114.2554  3p    -70.8531
  15-  1s  -9579.1402  2s  -1169.3230  2p  -1016.2390  3s   -127.9025  3p    -81.2807
  16-  1s  -9579.1039  2s  -1169.2865  2p  -1016.2026  3s   -127.8569  3p    -81.2341
  17-  1s  -9579.1402  2s  -1169.3230  2p  -1016.2390  3s   -127.9025  3p    -81.2807
  18-  1s  -9579.1039  2s  -1169.2865  2p  -1016.2026  3s   -127.8569  3p    -81.2341
  19-  1s  -9579.0206  2s  -1169.2208  2p  -1016.1362  3s   -127.7534  3p    -81.1282
  20-  1s  -9578.9850  2s  -1169.1759  2p  -1016.0921  3s   -127.7131  3p    -81.0884
  21-  1s  -9579.0206  2s  -1169.2208  2p  -1016.1362  3s   -127.7534  3p    -81.1282
  22-  1s  -9578.9850  2s  -1169.1759  2p  -1016.0921  3s   -127.7131  3p    -81.0884
```

The ground state in LAK, on a 6×6×4 mesh, where the Fermi level is at 7.7041 eV. Its core levels, by atom, are:

```
       N       E                     dE             d eps       ncg     rms          rms(c)
DAV:  12     0.213925753877E+03   -0.37837E-05   -0.66469E-06  9592   0.532E-02
   1 F= 0.21392575E+03 E0= 0.21393309E+03  d E =-.146700E-01

the core state eigenenergies are
   1-  1s  -1803.1454  2s   -137.1700  2p    -92.4513
   2-  1s  -1803.1222  2s   -137.1419  2p    -92.4235
   3-  1s  -1803.1222  2s   -137.1419  2p    -92.4235
   4-  1s  -1803.1454  2s   -137.1700  2p    -92.4513
   5-  1s  -8914.8028  2s  -1079.2387  2p   -935.6081  3s   -116.4285  3p    -72.6487
   6-  1s  -8914.8694  2s  -1079.3071  2p   -935.6749  3s   -116.5482  3p    -72.7722
   7-  1s  -8914.8028  2s  -1079.2387  2p   -935.6081  3s   -116.4285  3p    -72.6487
   8-  1s  -8914.6995  2s  -1079.1280  2p   -935.4972  3s   -116.3498  3p    -72.5741
   9-  1s  -8914.6995  2s  -1079.1280  2p   -935.4972  3s   -116.3498  3p    -72.5741
  10-  1s  -8914.6995  2s  -1079.1280  2p   -935.4972  3s   -116.3498  3p    -72.5741
  11-  1s  -8914.8028  2s  -1079.2387  2p   -935.6081  3s   -116.4285  3p    -72.6487
  12-  1s  -8914.6995  2s  -1079.1280  2p   -935.4972  3s   -116.3498  3p    -72.5741
  13-  1s  -8914.8028  2s  -1079.2387  2p   -935.6081  3s   -116.4285  3p    -72.6487
  14-  1s  -8914.8694  2s  -1079.3071  2p   -935.6749  3s   -116.5482  3p    -72.7722
  15-  1s  -9590.6271  2s  -1174.6194  2p  -1022.2550  3s   -130.3569  3p    -83.3710
  16-  1s  -9590.5861  2s  -1174.5778  2p  -1022.2136  3s   -130.3086  3p    -83.3218
  17-  1s  -9590.6271  2s  -1174.6194  2p  -1022.2550  3s   -130.3569  3p    -83.3710
  18-  1s  -9590.5861  2s  -1174.5778  2p  -1022.2136  3s   -130.3086  3p    -83.3218
  19-  1s  -9590.4783  2s  -1174.4937  2p  -1022.1281  3s   -130.2090  3p    -83.2203
  20-  1s  -9590.4613  2s  -1174.4670  2p  -1022.1024  3s   -130.1769  3p    -83.1887
  21-  1s  -9590.4783  2s  -1174.4937  2p  -1022.1281  3s   -130.2090  3p    -83.2203
  22-  1s  -9590.4613  2s  -1174.4670  2p  -1022.1024  3s   -130.1769  3p    -83.1887
```

A level's depth is the Fermi level less its own energy:

| Site | Shell | Depth in r²SCAN (eV) | Depth in LAK (eV) |
| --- | --- | --- | --- |
| Si1 | 2p | 98.393 | 100.155 |
| Si2 | 2p | 98.366 | 100.128 |
| Cu1 | 2p | 937.418 | 943.312 |
| Cu2 | 2p | 937.502 | 943.379 |
| Cu3 | 2p | 937.313 | 943.201 |
| Zn1 | 2p | 1023.640 | 1029.959 |
| Zn2 | 2p | 1023.604 | 1029.918 |
| Zn3 | 2p | 1023.537 | 1029.832 |
| Zn4 | 2p | 1023.493 | 1029.806 |

Its holes are made in a supercell of 88 atoms, in which a hole's images lie at least 11.2 Å away. It has no gap, so the electron stays in the cell, at the Fermi level.

A hole in Si1's 2p shell, on a 4×4×4 mesh. The settings with the hole are below, and then the last cycles without it and with it.

```
ENCUT = 450
LREAL = Auto
NBANDS = 484
ISMEAR = 0
SIGMA = 0.1
METAGGA = R2SCAN
ICORELEVEL = 2
CLNT = 1
CLN = 2
CLL = 1
CLZ = 1
NELECT = 889.0

       N       E                     dE             d eps       ncg     rms          rms(c)
DAV:   8    -0.861905904397E+03   -0.90256E-04   -0.16174E-03 33405   0.220E-01    0.366E-02
DAV:   9    -0.861905958634E+03   -0.54237E-04   -0.25403E-04 16995   0.121E-01
   1 F= -.86190596E+03 E0= -.86187170E+03  d E =-.685180E-01
the core state eigenenergies are
   1-  1s  -1800.8161  2s   -135.6466  2p    -91.2871

       N       E                     dE             d eps       ncg     rms          rms(c)
DAV:  11    -0.878813693747E+03   -0.20142E-03   -0.10685E-03 33090   0.221E-01    0.498E-02
DAV:  12    -0.878813759638E+03   -0.65891E-04   -0.41460E-04 18495   0.114E-01
   1 F= -.87881376E+03 E0= -.87877340E+03  d E =-.807227E-01
```

VASP's list of core levels for the supercell without the hole has it at -91.2871 eV, and that run has its Fermi level at 7.0987 eV. So the hole adds (-878.773) − (-861.872) + (-91.287) − (7.099) = -115.288 eV to the level's depth.

A hole in Si2's 2p shell, on a 4×4×4 mesh. The settings with the hole are below, and then the last cycles without it and with it.

```
ENCUT = 450
LREAL = Auto
NBANDS = 484
ISMEAR = 0
SIGMA = 0.1
METAGGA = R2SCAN
ICORELEVEL = 2
CLNT = 1
CLN = 2
CLL = 1
CLZ = 1
NELECT = 889.0

       N       E                     dE             d eps       ncg     rms          rms(c)
DAV:   8    -0.861905524341E+03   -0.78251E-04   -0.15668E-03 33270   0.235E-01    0.381E-02
DAV:   9    -0.861905572881E+03   -0.48540E-04   -0.30837E-04 18390   0.149E-01
   1 F= -.86190557E+03 E0= -.86187131E+03  d E =-.685189E-01
the core state eigenenergies are
   1-  1s  -1800.7851  2s   -135.6115  2p    -91.2525

       N       E                     dE             d eps       ncg     rms          rms(c)
DAV:  11    -0.878878708950E+03   -0.22586E-03   -0.11701E-03 34110   0.261E-01    0.526E-02
DAV:  12    -0.878878760611E+03   -0.51661E-04   -0.47567E-04 18465   0.139E-01
   1 F= -.87887876E+03 E0= -.87883902E+03  d E =-.794888E-01
```

VASP's list of core levels for the supercell without the hole has it at -91.2525 eV, and that run has its Fermi level at 7.0987 eV. So the hole adds (-878.839) − (-861.871) + (-91.252) − (7.099) = -115.319 eV to the level's depth.

A hole in Cu1's 2p shell, on a 4×4×4 mesh. The settings with the hole are below, and then the last cycles without it and with it.

```
ENCUT = 450
LREAL = Auto
NBANDS = 484
ISMEAR = 0
SIGMA = 0.1
METAGGA = R2SCAN
ICORELEVEL = 2
CLNT = 2
CLN = 2
CLL = 1
CLZ = 1
NELECT = 889.0

       N       E                     dE             d eps       ncg     rms          rms(c)
DAV:   8    -0.861943836147E+03   -0.73168E-04   -0.22080E-03 42915   0.325E-01    0.755E-02
DAV:   9    -0.861943855917E+03   -0.19770E-04   -0.87254E-04 32265   0.251E-01
   1 F= -.86194386E+03 E0= -.86190960E+03  d E =-.685179E-01
the core state eigenenergies are
  17-  1s  -8904.2399  2s  -1074.7039  2p   -930.3568  3s   -114.4521  3p    -71.0460

       N       E                     dE             d eps       ncg     rms          rms(c)
DAV:  11    -0.112733807374E+04   -0.46529E-03   -0.10810E-03 41955   0.139E-01    0.900E-02
DAV:  12    -0.112733810241E+04   -0.28667E-04   -0.22909E-04 20820   0.774E-02
   1 F= -.11273381E+04 E0= -.11272953E+04  d E =-.855854E-01
```

VASP's list of core levels for the supercell without the hole has it at -930.3568 eV, and that run has its Fermi level at 7.0815 eV. So the hole adds (-1127.295) − (-861.910) + (-930.357) − (7.082) = -1202.824 eV to the level's depth.

A hole in Cu2's 2p shell, on a 4×4×4 mesh. The settings with the hole are below, and then the last cycles without it and with it.

```
ENCUT = 450
LREAL = Auto
NBANDS = 484
ISMEAR = 0
SIGMA = 0.1
METAGGA = R2SCAN
ICORELEVEL = 2
CLNT = 2
CLN = 2
CLL = 1
CLZ = 1
NELECT = 889.0

       N       E                     dE             d eps       ncg     rms          rms(c)
DAV:   9    -0.861944808454E+03   -0.19570E-04   -0.93802E-04 22665   0.262E-01    0.388E-02
DAV:  10    -0.861944832010E+03   -0.23556E-04   -0.15236E-04 14790   0.875E-02
   1 F= -.86194483E+03 E0= -.86191058E+03  d E =-.685034E-01
the core state eigenenergies are
  17-  1s  -8904.2976  2s  -1074.7657  2p   -930.4170  3s   -114.5673  3p    -71.1651

       N       E                     dE             d eps       ncg     rms          rms(c)
DAV:  11    -0.112729685231E+04   -0.47893E-03   -0.15241E-03 30405   0.140E-01    0.809E-02
DAV:  12    -0.112729681562E+04    0.36686E-04   -0.35762E-04 18900   0.125E-01
   1 F= -.11272968E+04 E0= -.11272560E+04  d E =-.816004E-01
```

VASP's list of core levels for the supercell without the hole has it at -930.4170 eV, and that run has its Fermi level at 7.0818 eV. So the hole adds (-1127.256) − (-861.911) + (-930.417) − (7.082) = -1202.844 eV to the level's depth.

A hole in Zn1's 2p shell, on a 4×4×4 mesh. The settings with the hole are below, and then the last cycles without it and with it.

```
ENCUT = 450
LREAL = Auto
NBANDS = 484
ISMEAR = 0
SIGMA = 0.1
METAGGA = R2SCAN
ICORELEVEL = 2
CLNT = 3
CLN = 2
CLL = 1
CLZ = 1
NELECT = 889.0

       N       E                     dE             d eps       ncg     rms          rms(c)
DAV:   8    -0.861904886908E+03   -0.14416E-03   -0.23479E-03 33915   0.303E-01    0.603E-02
DAV:   9    -0.861904918246E+03   -0.31338E-04   -0.56415E-04 21480   0.230E-01
   1 F= -.86190492E+03 E0= -.86187065E+03  d E =-.685306E-01
the core state eigenenergies are
  57-  1s  -9579.4410  2s  -1169.6158  2p  -1016.5338  3s   -128.1579  3p    -81.5351

       N       E                     dE             d eps       ncg     rms          rms(c)
DAV:  11    -0.117322088693E+04   -0.11861E-03   -0.10931E-03 27450   0.146E-01    0.570E-02
DAV:  12    -0.117322087837E+04    0.85664E-05   -0.76705E-05 13005   0.379E-02
   1 F= -.11732209E+04 E0= -.11731794E+04  d E =-.828605E-01
```

VASP's list of core levels for the supercell without the hole has it at -1016.5338 eV, and that run has its Fermi level at 7.1474 eV. So the hole adds (-1173.179) − (-861.871) + (-1016.534) − (7.147) = -1334.990 eV to the level's depth.

A hole in Zn3's 2p shell, on a 4×4×4 mesh. The settings with the hole are below, and then the last cycles without it and with it.

```
ENCUT = 450
LREAL = Auto
NBANDS = 484
ISMEAR = 0
SIGMA = 0.1
METAGGA = R2SCAN
ICORELEVEL = 2
CLNT = 3
CLN = 2
CLL = 1
CLZ = 1
NELECT = 889.0

       N       E                     dE             d eps       ncg     rms          rms(c)
DAV:   8    -0.861908094224E+03   -0.94730E-04   -0.21280E-03 37965   0.316E-01    0.562E-02
DAV:   9    -0.861908155313E+03   -0.61089E-04   -0.54845E-04 21090   0.217E-01
   1 F= -.86190816E+03 E0= -.86187389E+03  d E =-.685224E-01
the core state eigenenergies are
  57-  1s  -9579.3366  2s  -1169.5290  2p  -1016.4465  3s   -128.0219  3p    -81.3957

       N       E                     dE             d eps       ncg     rms          rms(c)
DAV:  11    -0.117338770059E+04   -0.31321E-03   -0.21321E-03 31725   0.157E-01    0.863E-02
DAV:  12    -0.117338765378E+04    0.46810E-04   -0.31138E-04 17490   0.125E-01
   1 F= -.11733877E+04 E0= -.11733453E+04  d E =-.846649E-01
```

VASP's list of core levels for the supercell without the hole has it at -1016.4465 eV, and that run has its Fermi level at 7.1474 eV. So the hole adds (-1173.345) − (-861.874) + (-1016.447) − (7.147) = -1335.065 eV to the level's depth.

| Site | Depth (eV) | Hole taken from | What it adds (eV) | Sum (eV) |
| --- | --- | --- | --- | --- |
| Si1 | 98.393 | Si1 | -115.288 | -16.895 |
| Si2 | 98.366 | Si2 | -115.319 | -16.953 |
| Cu1 | 937.418 | Cu1 | -1202.824 | -265.406 |
| Cu2 | 937.502 | Cu2 | -1202.844 | -265.342 |
| Cu3 | 937.313 | Cu1 | -1202.824 | -265.511 |
| Zn1 | 1023.640 | Zn1 | -1334.990 | -311.350 |
| Zn2 | 1023.604 | Zn1 | -1334.990 | -311.386 |
| Zn3 | 1023.537 | Zn3 | -1335.065 | -311.528 |
| Zn4 | 1023.493 | Zn3 | -1335.065 | -311.572 |

## Zn8Cu5, a competing phase

Within 0.02 Å its space group is I-43m, and its cell of 26 atoms has these vectors in Å, which fix x, y and z: a₁ = (-4.3510, 4.3510, 4.3510); a₂ = (4.3510, -4.3510, 4.3510); a₃ = (4.3510, 4.3510, -4.3510). Each atom's number in VASP's tables for this cell (a supercell has its own), its site and its fractional coordinates are:

```
  1 Cu1   0.65561 0.65561 0.65561
  2 Cu1   0.00000 0.34439 0.00000
  3 Cu1   0.00000 0.00000 0.34439
  4 Cu1   0.34439 0.00000 0.00000
  5 Cu2   0.64422 0.64422 0.00000
  6 Cu2   0.00000 0.64422 0.64422
  7 Cu2   0.00000 0.35578 0.35578
  8 Cu2   0.35578 0.35578 0.00000
  9 Cu2   0.35578 0.00000 0.35578
 10 Cu2   0.64422 0.00000 0.64422
 11 Zn1   0.21869 0.21869 0.21869
 12 Zn1   0.00000 0.00000 0.78131
 13 Zn1   0.00000 0.78131 0.00000
 14 Zn1   0.78131 0.00000 0.00000
 15 Zn2   0.62731 0.34763 0.34763
 16 Zn2   0.00000 0.65237 0.27967
 17 Zn2   0.00000 0.27967 0.65237
 18 Zn2   0.65237 0.00000 0.27967
 19 Zn2   0.72033 0.37269 0.72033
 20 Zn2   0.72033 0.72033 0.37269
 21 Zn2   0.65237 0.27967 0.00000
 22 Zn2   0.27967 0.65237 0.00000
 23 Zn2   0.27967 0.00000 0.65237
 24 Zn2   0.34763 0.62731 0.34763
 25 Zn2   0.34763 0.34763 0.62731
 26 Zn2   0.37269 0.72033 0.72033
```

| Site | Atoms in the cell | Neighbours (within 1.2 times either atom's nearest, as they are or scaled by covalent radii, with no atom but hydrogen between; a cation among anions lists only those) |
| --- | --- | --- |
| Cu1 | 4 | 9 Zn at 2.50–2.57 Å; 3 Cu at 2.65 Å |
| Cu2 | 6 | 10 Zn at 2.49–2.77 Å; 3 Cu at 2.51–2.65 Å |
| Zn1 | 4 | 6 Cu at 2.53–2.57 Å; 6 Zn at 2.60–2.69 Å |
| Zn2 | 12 | 6 Cu at 2.49–2.77 Å; 5 Zn at 2.58–2.60 Å |

The ground state in r²SCAN, on a 6×6×6 mesh, where the Fermi level is at 6.6858 eV. Its core levels, by atom, are:

```
       N       E                     dE             d eps       ncg     rms          rms(c)
DAV:  13    -0.254119352551E+03   -0.21246E-05   -0.83842E-06  3792   0.277E-02
   1 F= -.25411935E+03 E0= -.25410566E+03  d E =-.273836E-01

the core state eigenenergies are
   1-  1s  -8904.4109  2s  -1074.8709  2p   -930.5245  3s   -114.5995  3p    -71.1904
   2-  1s  -8904.4109  2s  -1074.8709  2p   -930.5245  3s   -114.5994  3p    -71.1904
   3-  1s  -8904.4109  2s  -1074.8709  2p   -930.5245  3s   -114.5995  3p    -71.1904
   4-  1s  -8904.4109  2s  -1074.8709  2p   -930.5245  3s   -114.5994  3p    -71.1904
   5-  1s  -8904.1577  2s  -1074.5890  2p   -930.2442  3s   -114.3602  3p    -70.9549
   6-  1s  -8904.1577  2s  -1074.5890  2p   -930.2443  3s   -114.3602  3p    -70.9549
   7-  1s  -8904.1578  2s  -1074.5890  2p   -930.2443  3s   -114.3602  3p    -70.9549
   8-  1s  -8904.1578  2s  -1074.5890  2p   -930.2443  3s   -114.3602  3p    -70.9549
   9-  1s  -8904.1578  2s  -1074.5890  2p   -930.2443  3s   -114.3602  3p    -70.9549
  10-  1s  -8904.1577  2s  -1074.5890  2p   -930.2443  3s   -114.3602  3p    -70.9549
  11-  1s  -9579.6591  2s  -1169.8681  2p  -1016.7833  3s   -128.3826  3p    -81.7573
  12-  1s  -9579.6591  2s  -1169.8681  2p  -1016.7833  3s   -128.3826  3p    -81.7573
  13-  1s  -9579.6591  2s  -1169.8681  2p  -1016.7833  3s   -128.3826  3p    -81.7573
  14-  1s  -9579.6591  2s  -1169.8681  2p  -1016.7833  3s   -128.3826  3p    -81.7573
  15-  1s  -9579.6535  2s  -1169.8490  2p  -1016.7654  3s   -128.3630  3p    -81.7373
  16-  1s  -9579.6535  2s  -1169.8490  2p  -1016.7654  3s   -128.3630  3p    -81.7373
  17-  1s  -9579.6535  2s  -1169.8490  2p  -1016.7654  3s   -128.3630  3p    -81.7373
  18-  1s  -9579.6535  2s  -1169.8490  2p  -1016.7654  3s   -128.3630  3p    -81.7373
  19-  1s  -9579.6535  2s  -1169.8490  2p  -1016.7654  3s   -128.3629  3p    -81.7373
  20-  1s  -9579.6535  2s  -1169.8490  2p  -1016.7654  3s   -128.3629  3p    -81.7373
  21-  1s  -9579.6535  2s  -1169.8490  2p  -1016.7654  3s   -128.3629  3p    -81.7373
  22-  1s  -9579.6535  2s  -1169.8490  2p  -1016.7654  3s   -128.3629  3p    -81.7373
  23-  1s  -9579.6535  2s  -1169.8490  2p  -1016.7654  3s   -128.3630  3p    -81.7373
  24-  1s  -9579.6535  2s  -1169.8490  2p  -1016.7654  3s   -128.3630  3p    -81.7373
  25-  1s  -9579.6535  2s  -1169.8490  2p  -1016.7654  3s   -128.3630  3p    -81.7373
  26-  1s  -9579.6535  2s  -1169.8490  2p  -1016.7654  3s   -128.3629  3p    -81.7373
```

The ground state in LAK, on a 6×6×6 mesh, where the Fermi level is at 7.0439 eV. Its core levels, by atom, are:

```
       N       E                     dE             d eps       ncg     rms          rms(c)
DAV:  17     0.346633856312E+03    0.25393E-05   -0.36221E-07  3176   0.122E-02
   1 F= 0.34663386E+03 E0= 0.34664695E+03  d E =-.261947E-01

the core state eigenenergies are
   1-  1s  -8915.2906  2s  -1079.7242  2p   -936.0948  3s   -116.8730  3p    -73.0889
   2-  1s  -8915.2905  2s  -1079.7242  2p   -936.0948  3s   -116.8729  3p    -73.0889
   3-  1s  -8915.2905  2s  -1079.7242  2p   -936.0948  3s   -116.8729  3p    -73.0889
   4-  1s  -8915.2905  2s  -1079.7242  2p   -936.0948  3s   -116.8729  3p    -73.0889
   5-  1s  -8915.0401  2s  -1079.4467  2p   -935.8183  3s   -116.6324  3p    -72.8533
   6-  1s  -8915.0401  2s  -1079.4468  2p   -935.8183  3s   -116.6325  3p    -72.8533
   7-  1s  -8915.0401  2s  -1079.4468  2p   -935.8184  3s   -116.6325  3p    -72.8534
   8-  1s  -8915.0401  2s  -1079.4468  2p   -935.8184  3s   -116.6325  3p    -72.8534
   9-  1s  -8915.0401  2s  -1079.4468  2p   -935.8184  3s   -116.6325  3p    -72.8534
  10-  1s  -8915.0401  2s  -1079.4468  2p   -935.8183  3s   -116.6325  3p    -72.8533
  11-  1s  -9591.0718  2s  -1175.0956  2p  -1022.7301  3s   -130.7938  3p    -83.8053
  12-  1s  -9591.0718  2s  -1175.0956  2p  -1022.7301  3s   -130.7938  3p    -83.8053
  13-  1s  -9591.0718  2s  -1175.0956  2p  -1022.7301  3s   -130.7938  3p    -83.8053
  14-  1s  -9591.0718  2s  -1175.0956  2p  -1022.7301  3s   -130.7938  3p    -83.8053
  15-  1s  -9591.0831  2s  -1175.0927  2p  -1022.7285  3s   -130.7793  3p    -83.7904
  16-  1s  -9591.0831  2s  -1175.0927  2p  -1022.7286  3s   -130.7793  3p    -83.7904
  17-  1s  -9591.0831  2s  -1175.0927  2p  -1022.7286  3s   -130.7793  3p    -83.7904
  18-  1s  -9591.0831  2s  -1175.0927  2p  -1022.7286  3s   -130.7793  3p    -83.7904
  19-  1s  -9591.0831  2s  -1175.0927  2p  -1022.7285  3s   -130.7793  3p    -83.7904
  20-  1s  -9591.0831  2s  -1175.0927  2p  -1022.7285  3s   -130.7793  3p    -83.7904
  21-  1s  -9591.0831  2s  -1175.0927  2p  -1022.7286  3s   -130.7793  3p    -83.7904
  22-  1s  -9591.0831  2s  -1175.0927  2p  -1022.7286  3s   -130.7793  3p    -83.7904
  23-  1s  -9591.0831  2s  -1175.0927  2p  -1022.7286  3s   -130.7793  3p    -83.7904
  24-  1s  -9591.0831  2s  -1175.0927  2p  -1022.7285  3s   -130.7793  3p    -83.7904
  25-  1s  -9591.0831  2s  -1175.0927  2p  -1022.7285  3s   -130.7793  3p    -83.7904
  26-  1s  -9591.0831  2s  -1175.0927  2p  -1022.7285  3s   -130.7793  3p    -83.7904
```

A level's depth is the Fermi level less its own energy:

| Site | Shell | Depth in r²SCAN (eV) | Depth in LAK (eV) |
| --- | --- | --- | --- |
| Cu1 | 2p | 937.210 | 943.139 |
| Cu2 | 2p | 936.930 | 942.862 |
| Zn1 | 2p | 1023.469 | 1029.774 |
| Zn2 | 2p | 1023.451 | 1029.772 |

Its holes are made in a supercell of 52 atoms, in which a hole's images lie at least 8.7 Å away. It has no gap, so the electron stays in the cell, at the Fermi level.

A hole in Cu1's 2p shell, on a 4×4×4 mesh. The settings with the hole are below, and then the last cycles without it and with it.

```
ENCUT = 450
LREAL = Auto
NBANDS = 326
ISMEAR = 0
SIGMA = 0.1
METAGGA = R2SCAN
ICORELEVEL = 2
CLNT = 1
CLN = 2
CLL = 1
CLZ = 1
NELECT = 605.0
```

Further known sources of error: a numerical error that none of the above covers.
